# The study of a defect in HSE06 for F3-1: K2AgPb3AuO6

Its self-consistent runs, the preliminary ones and those for corrections included. Energies and band edges depend on the cutoff and k-points, and different programs and functionals share no zero. A gap that is reported also takes in k-points off these meshes
| Program | Functional | Cutoff (eV) | Cell | Å³/atom | k-points | Energy (eV) | Band edges on its mesh (eV) | Pressure (GPa) | Largest force (eV/Å) |
| --- | --- | --- | --- | --- | --- | --- | --- | --- | --- |
| Our DFT code | r2scan+rvv10 | 500 | K2Ag1Pb3Au1O6 | 18.179 | 26 | −63006.81158 | 8.1267 10.0536 | −0.274 | 0.0515 |
| Our DFT code | r2scan+rvv10 | 500 | K2Ag1Pb3Au1O6 | 18.119 | 26 | −63006.81247 | 8.1771 10.1102 | −0.002 | 0.0065 |
| Our DFT code | r2scan+rvv10 | 500 | K2Ag1Pb3Au1O6 | 18.119 | 106 | −63006.81270 | 8.1740 9.9887 | −0.003 | 0.0065 |
| Our DFT code | r2scan (the frozen core as stored) | 500 | K2Ag1Pb3Au1O6 | 18.119 | 26 | −63024.59320 | 8.2042 10.1687 | 1.246 | 0.0153 |
| Our DFT code | r2scan (the frozen core as stored) | 500 | K2Ag1Pb3Au1O6 | 18.119 | 106 | −63024.59342 | 8.2012 10.0520 | 1.245 | 0.0152 |
| Our DFT code | r2scan (the frozen core as stored) | 500 | K2Ag1Pb3Au1O6 | 18.119 | 106 | −63024.59342 | 8.2012 10.0520 |  |  |
| Our DFT code | hse06 (the frozen core as stored) | 500 | K2Ag1Pb3Au1O6 | 18.119 | 26 | −62952.90800 | 7.7302 10.4049 |  |  |
| Our DFT code | r2scan (the frozen core as stored) | 500 | K2Ag1Pb3Au1O6 | 18.119 | 51 | −63024.59341 | 8.1769 9.9754 | 1.245 | 0.0152 |
| VASP | r2scan | 420 | K2Ag1Pb3Au1O6 | 18.119 | 51 | −302.36830 |  | 0.752 | 0.0901 |
| VASP | r2scan+rvv10 | 420 | K2Ag1Pb3Au1O6 | 18.119 | 51 | −299.03788 |  | −0.327 | 0.1062 |
| Our DFT code | r2scan | 500 | K2Ag1Pb3Au1O6 | 18.119 | 26 | −63024.61346 | 8.2035 10.1681 | 1.235 | 0.0190 |
| Our DFT code | r2scan | 500 | K2Ag1Pb3Au1O6 | 18.119 | 106 | −63024.61368 | 8.2004 10.0513 | 1.234 | 0.0189 |
| Our DFT code | r2scan | 500 | K2Ag1Pb3Au1O6 | 18.119 | 26 | −63024.61346 | 8.2035 10.1681 |  |  |
| Our DFT code | r2scan | 500 | K2Ag1Pb3Au1O6 | 18.119 | 36 | −63024.61353 | 8.2177 9.9746 |  |  |

Its other runs
| Program | Run | Functional | Cutoff or basis | Atoms | k-mesh | Charge | Energy (eV) | Levels round the gap (eV) |
| --- | --- | --- | --- | --- | --- | --- | --- | --- |
| VASP | supercell | pbesol | 300 eV | 52 | one point |  | −260.98783 | 2.068 2.160 3.842 3.899 |
| VASP | supercell | pbesol | 300 eV | 51 | one point | +2 | −258.40781 | 2.040 2.119 3.100 3.550 |
| VASP | supercell | pbesol | 300 eV | 51 | one point | +2 | −258.78476 | 2.077 2.117 3.193 3.777 |
| VASP | supercell | pbesol | 300 eV | 51 | one point | +2 | −258.38476 | 2.068 2.107 3.224 3.547 |
| VASP | supercell | pbesol | 300 eV | 51 | one point |  | −253.67561 | 2.120 2.217 3.675 3.846 |
| VASP | supercell | pbesol | 300 eV | 51 | one point |  | −253.67400 | 2.121 2.223 3.669 3.847 |
| VASP | supercell | pbesol | 300 eV | 51 | one point |  | −253.67485 | 2.122 2.225 3.674 3.849 |
| VASP | supercell | pbesol | 300 eV | 51 | one point | -2 | −247.15234 | 2.240 2.788 3.745 3.901 |
| VASP | supercell | pbesol | 300 eV | 51 | one point | -2 | −246.66059 | 2.281 3.288 3.751 3.816 |
| VASP | supercell | pbesol | 300 eV | 51 | one point | -2 | −247.15144 | 2.238 2.788 3.745 3.896 |
| VASP | supercell | pbesol | 300 eV | 51 | one point |  | −253.67590 | 2.119 2.210 3.670 3.846 |
| VASP | supercell | pbesol | 300 eV | 51 | one point | -1 | −250.21313 | 2.209 3.129 3.785 3.900; 2.076 2.226 3.383 3.798 |
| VASP | supercell | pbesol | 300 eV | 51 | one point | -1 | −250.21463 | 2.220 3.083 3.783 3.903; 2.081 2.236 3.346 3.794 |
| VASP | supercell | pbesol | 300 eV | 51 | one point | -1 | −250.21354 | 2.207 3.127 3.779 3.902; 2.075 2.223 3.384 3.791 |
| VASP | supercell | pbesol | 300 eV | 51 | one point | +1 | −256.01525 | 2.041 2.231 3.624 3.890; 2.022 2.050 2.543 3.668 |
| VASP | supercell | pbesol | 300 eV | 51 | one point | +1 | −256.01469 | 2.042 2.229 3.623 3.890; 2.022 2.051 2.542 3.666 |
| VASP | supercell | pbesol | 300 eV | 51 | one point | +1 | −256.01669 | 2.038 2.236 3.620 3.891; 2.021 2.047 2.550 3.664 |
| VASP | supercell | r2scan+rvv10 | 420 eV | 52 | one point |  | −1196.12393 | 2.622 2.762 4.878 4.880 |
| VASP | supercell | r2scan+rvv10 | 420 eV | 51 | one point | +2 | −1194.53148 | 2.627 2.719 4.183 4.780 |
| VASP | supercell | r2scan+rvv10 | 420 eV | 51 | one point |  | −1188.13474 | 2.709 2.811 4.608 4.840 |
| VASP | supercell | r2scan+rvv10 | 420 eV | 51 | one point | -2 | −1180.00537 | 2.846 3.381 4.714 4.841 |
| VASP | supercell | r2scan+rvv10 | 420 eV | 51 | one point | -1 | −1183.80503 | 2.810 3.796 4.732 4.846; 2.673 2.830 4.300 4.758 |
| VASP | supercell | r2scan+rvv10 | 420 eV | 51 | one point | +1 | −1191.15855 | 2.626 2.785 4.553 4.885; 2.601 2.639 3.362 4.628 |
| VASP | supercell | pbesol | 300 eV | 52 | one point |  | −260.98673 | 2.069 2.160 3.845 3.902 |
| VASP | supercell | hse06 | 420 eV | 51 | one point | +2 | −295.45077 | 2.093 2.235 4.522 5.096 |
| VASP | supercell | hse06 | 420 eV | 52 | one point |  | −297.69027 | 2.097 2.276 5.159 5.206 |
| VASP | supercell | hse06 | 420 eV | 51 | one point | +1 | −291.84103 | 2.135 2.359 4.794 5.173; 2.081 2.160 3.601 4.917 |
| VASP | supercell | hse06 | 420 eV | 51 | one point |  | −288.82882 | 2.181 2.391 4.863 5.117 |
| VASP | supercell | hse06 | 420 eV | 51 | one point | -1 | −284.32775 | 2.381 3.418 4.973 5.119; 2.172 2.402 4.588 5.008 |
| VASP | supercell | hse06 | 420 eV | 51 | one point | -2 | −280.51912 | 2.403 2.960 4.964 5.102 |

Further known sources of error: forms, sites, paths or phases that the search missed.
